# A search for the voltage window for F3-1: Sr5Ti9Hg3PbO27

Its self-consistent runs, the preliminary ones and those for corrections included. Energies and band edges depend on the cutoff and k-points, and different programs and functionals share no zero
| Program | Functional | Cutoff (eV) | Cell | Å³/atom | k-points | Energy (eV) | Pressure (GPa) | Largest force (eV/Å) |
| --- | --- | --- | --- | --- | --- | --- | --- | --- |
| VASP | r2scan+rvv10 (spin) | 500 | Hg4O4 | 16.745 | 16 | −221.33204 |  | 0.0650 |
| VASP | r2scan+rvv10 | 600 | Hg4O4 | 16.084 | 10 | −221.40338 | 0.040 | 0.0021 |
| VASP | r2scan+rvv10 | 600 | Hg4O4 | 16.084 | 36 | −221.39152 | 0.082 | 0.0040 |
| VASP | r2scan+rvv10 (spin) | 500 | Ti4O8 | 10.222 | 16 | −146.40333 |  | 0.0331 |
| VASP | r2scan+rvv10 | 600 | Ti4O8 | 10.145 | 12 | −146.45188 | 0.024 | 0.0081 |
| VASP | r2scan+rvv10 | 600 | Ti4O8 | 10.145 | 39 | −146.45347 | 0.033 | 0.0082 |
| VASP | r2scan+rvv10 (spin) | 500 | Ti6Pb2O14 | 12.158 | 10 | −348.07839 |  | 0.0840 |
| VASP | r2scan+rvv10 | 600 | Ti6Pb2O14 | 12.046 | 6 | −348.16093 | 0.039 | 0.0186 |
| VASP | r2scan+rvv10 | 600 | Ti6Pb2O14 | 12.046 | 28 | −348.16298 | 0.028 | 0.0180 |
| VASP | r2scan+rvv10 (spin) | 500 | Sr2Ti2O6 | 11.924 | 12 | −138.81966 |  | 0.0113 |
| VASP | r2scan+rvv10 | 600 | Sr2Ti2O6 | 11.824 | 6 | −138.82497 | 0.016 | 0.0024 |
| VASP | r2scan+rvv10 | 600 | Sr2Ti2O6 | 11.824 | 27 | −138.84486 | −0.049 | 0.0079 |
| VASP | r2scan+rvv10 (spin) | 500 | Ti2O4 | 10.403 | 15 | −73.14892 |  | 0.0108 |
| VASP | r2scan+rvv10 | 600 | Ti2O4 | 10.331 | 12 | −73.17050 | 0.100 | 0.0048 |
| VASP | r2scan+rvv10 | 600 | Ti2O4 | 10.331 | 42 | −73.17343 | 0.074 | 0.0068 |
| VASP | r2scan+rvv10 (spin) | 500 | Li8Ti4O12 | 8.802 | 12 | −231.40800 |  | 0.0521 |
| VASP | r2scan+rvv10 | 600 | Li8Ti4O12 | 8.689 | 8 | −231.49419 | 0.056 | 0.0271 |
| VASP | r2scan+rvv10 | 600 | Li8Ti4O12 | 8.689 | 34 | −231.49455 | 0.053 | 0.0268 |
| VASP | r2scan+rvv10 (spin) | 500 | Ti1Pb1O3 | 12.962 | 18 | −100.78995 |  | 0.0563 |
| VASP | r2scan+rvv10 | 600 | Ti1Pb1O3 | 12.677 | 12 | −100.80932 | 0.113 | 0.0246 |
| VASP | r2scan+rvv10 | 600 | Ti1Pb1O3 | 12.677 | 45 | −100.81006 | 0.183 | 0.0239 |
| VASP | r2scan+rvv10 (spin) | 500 | Li4Ti2O6 | 8.583 | 22 | −115.63992 |  | 0.0947 |
| VASP | r2scan+rvv10 | 600 | Li4Ti2O6 | 8.498 | 14 | −115.68320 | 0.037 | 0.0071 |
| VASP | r2scan+rvv10 | 600 | Li4Ti2O6 | 8.498 | 68 | −115.68327 | 0.047 | 0.0077 |
| VASP | r2scan+rvv10 (spin) | 500 | Li4Ti8O18 | 9.994 | 7 | −335.18282 |  | 0.0898 |
| VASP | r2scan+rvv10 | 600 | Li4Ti8O18 | 9.942 | 7 | −335.28623 | −0.009 | 0.0213 |
| VASP | r2scan+rvv10 | 600 | Li4Ti8O18 | 9.942 | 14 | −335.28624 | −0.001 | 0.0230 |
| VASP | r2scan+rvv10 (spin) | 500 | Sr1Ti1O3 | 11.953 | 10 | −69.40312 |  | 0.0000 |
| VASP | r2scan+rvv10 | 600 | Sr1Ti1O3 | 11.838 | 8 | −69.41025 | 0.042 | 0.0000 |
| VASP | r2scan+rvv10 | 600 | Sr1Ti1O3 | 11.838 | 28 | −69.42068 | −0.004 | 0.0000 |
